# A comparison of methods: CoSn4S2N2O12 (part 1 of 2)

The nominal charges in CoSn4S2N2O12 are Co +2, Sn +4, S +6, N -3 and O -2.

VASP's OUTCAR for polymorph S33, relaxed in r2SCAN+D3(BJ)
  FREE ENERGIE OF THE ION-ELECTRON SYSTEM (eV)
  ---------------------------------------------------
  free  energy   TOTEN  =      -500.36723479 eV
  energy  without entropy=     -500.36723479  energy(sigma->0) =     -500.36723479
 Edisp (eV)   -3.45902
  in kB      -3.96446    -4.87342    -4.07712     0.01664    -0.04447     0.05109
  external pressure =       -4.31 kB  Pullay stress =        0.00 kB
 VOLUME and BASIS-vectors are now :
 -----------------------------------------------------------------------------
  energy-cutoff  :      600.00
  volume of cell :      609.14
      direct lattice vectors                 reciprocal lattice vectors
     4.691428642 -0.000449349 -0.001701860     0.213153451 -0.000146205 -0.003365054
     0.004416228  6.414851802  0.001024605     0.000012444  0.155889333 -0.006855836
     0.320152990  0.890144228 20.240855182     0.000017921 -0.000007904  0.049405091
  length of vectors
     4.691428972  6.414853404 20.262948284     0.213180062  0.156040017  0.049405095

VASP's OUTCAR for polymorph S33, relaxed in r2SCAN+D4
  FREE ENERGIE OF THE ION-ELECTRON SYSTEM (eV)
  ---------------------------------------------------
  free  energy   TOTEN  =      -500.22679195 eV
  energy  without entropy=     -500.22679195  energy(sigma->0) =     -500.22679195
  Edisp (eV):   -3.31190
  in kB      -4.16020    -5.10719    -4.02681     0.00089    -0.03919    -0.01358
  external pressure =       -4.43 kB  Pullay stress =        0.00 kB
 VOLUME and BASIS-vectors are now :
 -----------------------------------------------------------------------------
  energy-cutoff  :      600.00
  volume of cell :      611.29
      direct lattice vectors                 reciprocal lattice vectors
     4.694117324 -0.000548906 -0.001583864     0.213031445 -0.000141743 -0.003361523
     0.004282764  6.416775272  0.000841214     0.000015918  0.155842403 -0.006833255
     0.320829356  0.889826926 20.294555427     0.000016625 -0.000006471  0.049274320
  length of vectors
     4.694117624  6.416776756 20.316586904     0.213058012  0.155992142  0.049274324

VASP's OUTCAR for polymorph S33, relaxed in r2SCAN+rVV10
  FREE ENERGIE OF THE ION-ELECTRON SYSTEM (eV)
  ---------------------------------------------------
  free  energy   TOTEN  =      -486.88699750 eV
  energy  without entropy=     -486.88699750  energy(sigma->0) =     -486.88699750
  in kB      -4.15738    -4.89596    -4.34054     0.07074    -0.08414    -0.12138
  external pressure =       -4.46 kB  Pullay stress =        0.00 kB
 VOLUME and BASIS-vectors are now :
 -----------------------------------------------------------------------------
  energy-cutoff  :      600.00
  volume of cell :      605.87
      direct lattice vectors                 reciprocal lattice vectors
     4.685357838  0.001975165  0.017581899     0.213414918 -0.000067882  0.004258731
     0.002384977  6.416851738 -0.017234784    -0.000089878  0.155856997  0.006442207
    -0.402409957 -0.833213843 20.152416399    -0.000186270  0.000133352  0.049623635
  length of vectors
     4.685391242  6.416875326 20.173647806     0.213457416  0.155990108  0.049624164

VASP's OUTCAR for polymorph S6, relaxed in r2SCAN+D3(BJ)
  FREE ENERGIE OF THE ION-ELECTRON SYSTEM (eV)
  ---------------------------------------------------
  free  energy   TOTEN  =      -500.43950937 eV
  energy  without entropy=     -500.43950937  energy(sigma->0) =     -500.43950937
 Edisp (eV)   -3.50670
  in kB      -3.74837    -4.58329    -3.58611    -0.04828     0.07965     0.10371
  external pressure =       -3.97 kB  Pullay stress =        0.00 kB
 VOLUME and BASIS-vectors are now :
 -----------------------------------------------------------------------------
  energy-cutoff  :      600.00
  volume of cell :      593.43
      direct lattice vectors                 reciprocal lattice vectors
     4.685372615  0.000196136  0.002186937     0.213433644 -0.000020813 -0.007382362
     0.000681928  6.413295467  0.001634105     0.000005251  0.155932506 -0.025234584
     0.683435623  3.196122423 19.749997570    -0.000023634 -0.000012899  0.050635823
  length of vectors
     4.685373130  6.413295712 20.018608513     0.213561279  0.157961168  0.050635830

VASP's OUTCAR for polymorph S6, relaxed in r2SCAN+D4
  FREE ENERGIE OF THE ION-ELECTRON SYSTEM (eV)
  ---------------------------------------------------
  free  energy   TOTEN  =      -500.29258803 eV
  energy  without entropy=     -500.29258803  energy(sigma->0) =     -500.29258803
  Edisp (eV):   -3.35032
  in kB      -4.11129    -4.95142    -3.99460     0.02882     0.01320     0.00350
  external pressure =       -4.35 kB  Pullay stress =        0.00 kB
 VOLUME and BASIS-vectors are now :
 -----------------------------------------------------------------------------
  energy-cutoff  :      600.00
  volume of cell :      595.64
      direct lattice vectors                 reciprocal lattice vectors
     4.688445947 -0.000169726  0.005034494     0.213298335  0.000000235 -0.007491360
     0.000180309  6.415721268  0.005335383     0.000032763  0.155888123 -0.025256079
     0.695593074  3.208613100 19.805428425    -0.000054229 -0.000041995  0.050499916
  length of vectors
     4.688448653  6.415723489 20.075707779     0.213429849  0.157920795  0.050499962

VASP's OUTCAR for polymorph S6, relaxed in r2SCAN+rVV10
  FREE ENERGIE OF THE ION-ELECTRON SYSTEM (eV)
  ---------------------------------------------------
  free  energy   TOTEN  =      -486.96928130 eV
  energy  without entropy=     -486.96928130  energy(sigma->0) =     -486.96928130
  in kB      -4.05620    -4.89102    -4.08293     0.01285     0.01664    -0.02343
  external pressure =       -4.34 kB  Pullay stress =        0.00 kB
 VOLUME and BASIS-vectors are now :
 -----------------------------------------------------------------------------
  energy-cutoff  :      600.00
  volume of cell :      589.66
      direct lattice vectors                 reciprocal lattice vectors
     4.676873216 -0.000684463  0.002931486     0.213822567 -0.000040595 -0.007185144
     0.001348481  6.415749016  0.003881192     0.000038625  0.155881698 -0.025225600
     0.661038235  3.180327030 19.653855776    -0.000031901 -0.000030777  0.050886655
  length of vectors
     4.676874185  6.415750332 19.920479372     0.213943259  0.157909583  0.050886674

VASP's OUTCAR for polymorph S40, relaxed in r2SCAN+D3(BJ)
  FREE ENERGIE OF THE ION-ELECTRON SYSTEM (eV)
  ---------------------------------------------------
  free  energy   TOTEN  =      -500.35008181 eV
  energy  without entropy=     -500.35008181  energy(sigma->0) =     -500.35008181
 Edisp (eV)   -3.46364
  in kB      -2.86650    -3.75807    -2.94133     0.03538    -0.07064     0.01765
  external pressure =       -3.19 kB  Pullay stress =        0.00 kB
 VOLUME and BASIS-vectors are now :
 -----------------------------------------------------------------------------
  energy-cutoff  :      600.00
  volume of cell :      607.99
      direct lattice vectors                 reciprocal lattice vectors
     4.690969426 -0.000129571  0.001174717     0.213173916  0.000072056  0.006544323
    -0.002163124  6.412520444 -0.000143909    -0.000000862  0.155945385  0.020644571
    -0.619586961 -2.675709691 20.211805369    -0.000012390  0.000001106  0.049475802
  length of vectors
     4.690969575  6.412520811 20.397558350     0.213274358  0.157305948  0.049475804

VASP's OUTCAR for polymorph S40, relaxed in r2SCAN+D4
  FREE ENERGIE OF THE ION-ELECTRON SYSTEM (eV)
  ---------------------------------------------------
  free  energy   TOTEN  =      -500.21420752 eV
  energy  without entropy=     -500.21420752  energy(sigma->0) =     -500.21420752
  Edisp (eV):   -3.30362
  in kB      -4.64630    -5.70483    -4.35952    -0.02443    -0.04103    -0.03385
  external pressure =       -4.90 kB  Pullay stress =        0.00 kB
 VOLUME and BASIS-vectors are now :
 -----------------------------------------------------------------------------
  energy-cutoff  :      600.00
  volume of cell :      614.78
      direct lattice vectors                 reciprocal lattice vectors
     4.697076217 -0.000032267  0.000346576     0.212897917  0.000067303  0.006522519
    -0.002032561  6.417131224  0.000127896    -0.000000439  0.155832466  0.020451365
    -0.624029505 -2.676790191 20.396220523    -0.000003618 -0.000000978  0.049028452
  length of vectors
     4.697076230  6.417131547 20.580583815     0.212997819  0.157168749  0.049028452

VASP's OUTCAR for polymorph S40, relaxed in r2SCAN+rVV10
  FREE ENERGIE OF THE ION-ELECTRON SYSTEM (eV)
  ---------------------------------------------------
  free  energy   TOTEN  =      -486.87107666 eV
  energy  without entropy=     -486.87107666  energy(sigma->0) =     -486.87107666
  in kB      -3.78003    -3.91312    -4.25111    -0.06719    -0.08428    -0.00287
  external pressure =       -3.98 kB  Pullay stress =        0.00 kB
 VOLUME and BASIS-vectors are now :
 -----------------------------------------------------------------------------
  energy-cutoff  :      600.00
  volume of cell :      607.91
      direct lattice vectors                 reciprocal lattice vectors
     4.686789416  0.000357510 -0.000409842     0.213366246  0.000083146  0.006574819
    -0.002473776  6.413233839 -0.000823151    -0.000010092  0.155930216  0.020607632
    -0.622200212 -2.673024168 20.225466090     0.000004323  0.000006348  0.049443590
  length of vectors
     4.686789448  6.413234369 20.410822371     0.213467539  0.157286067  0.049443591

VASP's OUTCAR for polymorph S16, relaxed in r2SCAN+D3(BJ)
  FREE ENERGIE OF THE ION-ELECTRON SYSTEM (eV)
  ---------------------------------------------------
  free  energy   TOTEN  =      -500.38791792 eV
  energy  without entropy=     -500.38791792  energy(sigma->0) =     -500.38791792
 Edisp (eV)   -3.46479
  in kB      -3.65266    -4.51477    -3.70246    -0.02078    -0.00973    -0.01574
  external pressure =       -3.96 kB  Pullay stress =        0.00 kB
 VOLUME and BASIS-vectors are now :
 -----------------------------------------------------------------------------
  energy-cutoff  :      600.00
  volume of cell :      606.00
      direct lattice vectors                 reciprocal lattice vectors
     4.683497372 -0.000190004  0.000702739     0.213516031  0.000002085 -0.002518466
    -0.000053207  6.411414113  0.000796859     0.000009914  0.155974802 -0.023902047
     0.238016514  3.092680466 20.181642991    -0.000007435 -0.000006159  0.049551011
  length of vectors
     4.683497429  6.411414163 20.418619888     0.213530883  0.157795586  0.049551012

VASP's OUTCAR for polymorph S16, relaxed in r2SCAN+D4
  FREE ENERGIE OF THE ION-ELECTRON SYSTEM (eV)
  ---------------------------------------------------
  free  energy   TOTEN  =      -500.25008400 eV
  energy  without entropy=     -500.25008400  energy(sigma->0) =     -500.25008400
  Edisp (eV):   -3.31207
  in kB      -5.90048    -5.17461    -6.87326    -0.03586    -0.03096     0.06225
  external pressure =       -5.98 kB  Pullay stress =        0.00 kB
 VOLUME and BASIS-vectors are now :
 -----------------------------------------------------------------------------
  energy-cutoff  :      600.00
  volume of cell :      609.84
      direct lattice vectors                 reciprocal lattice vectors
     4.689866187 -0.000043728 -0.001459095     0.213226341  0.000017156  0.002059292
    -0.000503686  6.409606878 -0.001246459     0.000008873  0.156020446  0.023842949
    -0.195686705 -3.100376214 20.287918632     0.000015336  0.000009587  0.049292031
  length of vectors
     4.689866414  6.409607019 20.524382290     0.213236285  0.157831764  0.049292035

VASP's OUTCAR for polymorph S16, relaxed in r2SCAN+rVV10
  FREE ENERGIE OF THE ION-ELECTRON SYSTEM (eV)
  ---------------------------------------------------
  free  energy   TOTEN  =      -486.90259929 eV
  energy  without entropy=     -486.90259929  energy(sigma->0) =     -486.90259929
  in kB      -3.24695    -3.07404    -3.49614     0.02142    -0.01732     0.00245
  external pressure =       -3.27 kB  Pullay stress =        0.00 kB
 VOLUME and BASIS-vectors are now :
 -----------------------------------------------------------------------------
  energy-cutoff  :      600.00
  volume of cell :      602.47
      direct lattice vectors                 reciprocal lattice vectors
     4.678576735  0.000342640  0.001180608     0.213739571  0.000008846  0.002552047
    -0.000262687  6.410464317 -0.000220615    -0.000017478  0.155995765  0.023988267
    -0.239722466 -3.089059871 20.087990367    -0.000012562  0.000001713  0.049781101
  length of vectors
     4.678576896  6.410464327 20.325528646     0.213754806  0.157829389  0.049781103

VASP's OUTCAR for polymorph S15, relaxed in r2SCAN+D3(BJ)
  FREE ENERGIE OF THE ION-ELECTRON SYSTEM (eV)
  ---------------------------------------------------
  free  energy   TOTEN  =      -500.41973618 eV
  energy  without entropy=     -500.41973618  energy(sigma->0) =     -500.41973618
 Edisp (eV)   -3.48040
  in kB      -4.01853    -4.86279    -3.94136     0.01530     0.01663     0.05101
  external pressure =       -4.27 kB  Pullay stress =        0.00 kB
 VOLUME and BASIS-vectors are now :
 -----------------------------------------------------------------------------
  energy-cutoff  :      600.00
  volume of cell :      600.63
      direct lattice vectors                 reciprocal lattice vectors
     4.690388111 -0.000219267 -0.001347831     0.213206026  0.000013984  0.014102907
    -0.000432684  6.413691848  0.000181644     0.000014185  0.155915761  0.023997430
    -1.320500469 -3.072935294 19.966211822     0.000014392 -0.000001418  0.050085347
  length of vectors
     4.690388310  6.413691865 20.244413237     0.213671949  0.157751708  0.050085349

VASP's OUTCAR for polymorph S15, relaxed in r2SCAN+D4
  FREE ENERGIE OF THE ION-ELECTRON SYSTEM (eV)
  ---------------------------------------------------
  free  energy   TOTEN  =      -500.27617693 eV
  energy  without entropy=     -500.27617693  energy(sigma->0) =     -500.27617693
  Edisp (eV):   -3.33540
  in kB      -2.94289    -3.83772    -2.83134    -0.00254    -0.00187    -0.01238
  external pressure =       -3.20 kB  Pullay stress =        0.00 kB
 VOLUME and BASIS-vectors are now :
 -----------------------------------------------------------------------------
  energy-cutoff  :      600.00
  volume of cell :      600.95
      direct lattice vectors                 reciprocal lattice vectors
     4.691506736 -0.000159186 -0.001749172     0.213156402  0.000011632  0.014117900
    -0.000350419  6.414217082  0.000006063     0.000014237  0.155903651  0.023996339
    -1.322552967 -3.073746664 19.970844334     0.000018670 -0.000000046  0.050074225
  length of vectors
     4.691507065  6.414217092 20.249239204     0.213623423  0.157739573  0.050074228

VASP's OUTCAR for polymorph S15, relaxed in r2SCAN+rVV10
  FREE ENERGIE OF THE ION-ELECTRON SYSTEM (eV)
  ---------------------------------------------------
  free  energy   TOTEN  =      -486.94192722 eV
  energy  without entropy=     -486.94192722  energy(sigma->0) =     -486.94192722
  in kB      -3.23632    -4.13653    -3.11453    -0.03471     0.00691    -0.04615
  external pressure =       -3.50 kB  Pullay stress =        0.00 kB
 VOLUME and BASIS-vectors are now :
 -----------------------------------------------------------------------------
  energy-cutoff  :      600.00
  volume of cell :      595.96
      direct lattice vectors                 reciprocal lattice vectors
     4.683727734  0.000107541 -0.002005476     0.213511165  0.000008877  0.014044665
    -0.000280056  6.415578724  0.000202589     0.000006769  0.155869821  0.024167590
    -1.304508555 -3.075119565 19.833469784     0.000021589 -0.000001591  0.050420994
  length of vectors
     4.683728165  6.415578733 20.112797583     0.213972592  0.157732284  0.050420999

VASP's OUTCAR for polymorph S1, relaxed in r2SCAN+D3(BJ)
  FREE ENERGIE OF THE ION-ELECTRON SYSTEM (eV)
  ---------------------------------------------------
  free  energy   TOTEN  =      -500.41337299 eV
  energy  without entropy=     -500.41337299  energy(sigma->0) =     -500.41337299
 Edisp (eV)   -3.57360
  in kB      -4.02630    -4.66245    -3.86524     0.01873     0.01680    -0.01634
  external pressure =       -4.18 kB  Pullay stress =        0.00 kB
 VOLUME and BASIS-vectors are now :
 -----------------------------------------------------------------------------
  energy-cutoff  :      600.00
  volume of cell :      575.59
      direct lattice vectors                 reciprocal lattice vectors
     4.707284845 -0.008530632 -0.013049207     0.212458929  0.000644255  0.007602204
    -0.019583033  6.442139562  0.001343273     0.000353093  0.155223605  0.025898418
    -0.669615530 -3.165549160 18.982023540     0.000146030 -0.000010542  0.052684816
  length of vectors
     4.707310662  6.442169466 19.255812216     0.212595873  0.157369693  0.052685019

VASP's OUTCAR for polymorph S1, relaxed in r2SCAN+D4
  FREE ENERGIE OF THE ION-ELECTRON SYSTEM (eV)
  ---------------------------------------------------
  free  energy   TOTEN  =      -500.26889056 eV
  energy  without entropy=     -500.26889056  energy(sigma->0) =     -500.26889056
  Edisp (eV):   -3.41230
  in kB      -4.13636    -4.87185    -4.07547     0.06149     0.01297     0.01756
  external pressure =       -4.36 kB  Pullay stress =        0.00 kB
 VOLUME and BASIS-vectors are now :
 -----------------------------------------------------------------------------
  energy-cutoff  :      600.00
  volume of cell :      577.59
      direct lattice vectors                 reciprocal lattice vectors
     4.700574304 -0.008691663 -0.004171913     0.212748567  0.000521688  0.008608725
    -0.015900636  6.445418721  0.002362936     0.000309565  0.155140345  0.025577119
    -0.763701700 -3.141423345 19.063832362     0.000046519 -0.000019115  0.052454064
  length of vectors
     4.700584191  6.445438767 19.336015237     0.212923308  0.157234893  0.052454088

VASP's OUTCAR for polymorph S1, relaxed in r2SCAN+rVV10
  FREE ENERGIE OF THE ION-ELECTRON SYSTEM (eV)
  ---------------------------------------------------
  free  energy   TOTEN  =      -486.97121994 eV
  energy  without entropy=     -486.97121994  energy(sigma->0) =     -486.97121994
  in kB      -3.55746    -4.25638    -3.53769    -0.11634    -0.05377    -0.22997
  external pressure =       -3.78 kB  Pullay stress =        0.00 kB
 VOLUME and BASIS-vectors are now :
 -----------------------------------------------------------------------------
  energy-cutoff  :      600.00
  volume of cell :      571.38
      direct lattice vectors                 reciprocal lattice vectors
     4.683940653  0.000285847  0.000494203     0.213496346 -0.000940995 -0.007984525
     0.029113835  6.446034619  0.018787771    -0.000006726  0.155210028 -0.026028400
     0.722094738  3.175176933 18.933720348    -0.000005566 -0.000153989  0.052841858
  length of vectors
     4.683940688  6.446127745 19.211687473     0.213647672  0.157377350  0.052842083

VASP's OUTCAR for polymorph S4, relaxed in r2SCAN+D3(BJ)
  FREE ENERGIE OF THE ION-ELECTRON SYSTEM (eV)
  ---------------------------------------------------
  free  energy   TOTEN  =      -500.42261775 eV
  energy  without entropy=     -500.42261775  energy(sigma->0) =     -500.42261775
 Edisp (eV)   -3.57947
  in kB      -4.12705    -4.75636    -3.76002     0.00475     0.07151    -0.03124
  external pressure =       -4.21 kB  Pullay stress =        0.00 kB
 VOLUME and BASIS-vectors are now :
 -----------------------------------------------------------------------------
  energy-cutoff  :      600.00
  volume of cell :      574.87
      direct lattice vectors                 reciprocal lattice vectors
     4.694733948 -0.000302154  0.002939085     0.213009967 -0.000967336 -0.008647450
     0.029314356  6.444026197  0.001238540     0.000010093  0.155182472 -0.000168760
     0.771526280  0.020614876 19.002463036    -0.000032947 -0.000009965  0.052626106
  length of vectors
     4.694734878  6.444092992 19.018130276     0.213187617  0.155182564  0.052626117

VASP's OUTCAR for polymorph S4, relaxed in r2SCAN+D4
  FREE ENERGIE OF THE ION-ELECTRON SYSTEM (eV)
  ---------------------------------------------------
  free  energy   TOTEN  =      -500.26223560 eV
  energy  without entropy=     -500.26223560  energy(sigma->0) =     -500.26223560
  Edisp (eV):   -3.40850
  in kB      -4.73653    -5.36581    -4.38265    -0.01542     0.07815     0.07526
  external pressure =       -4.83 kB  Pullay stress =        0.00 kB
 VOLUME and BASIS-vectors are now :
 -----------------------------------------------------------------------------
  energy-cutoff  :      600.00
  volume of cell :      577.86
      direct lattice vectors                 reciprocal lattice vectors
     4.700419941 -0.001254357  0.001464907     0.212749366 -0.000926496 -0.008550750
     0.028041040  6.446983332 -0.000864059     0.000041430  0.155111109 -0.000118166
     0.766491123  0.014322543 19.069347596    -0.000016342  0.000007099  0.052440830
  length of vectors
     4.700420337  6.447044372 19.084751283     0.212923147  0.155111160  0.052440833

VASP's OUTCAR for polymorph S4, relaxed in r2SCAN+rVV10
  FREE ENERGIE OF THE ION-ELECTRON SYSTEM (eV)
  ---------------------------------------------------
  free  energy   TOTEN  =      -486.89238423 eV
  energy  without entropy=     -486.89238423  energy(sigma->0) =     -486.89238423
  in kB      -2.66485    -5.31027    -3.87828    -0.65517    -0.05760    -0.13281
  external pressure =       -3.95 kB  Pullay stress =        0.00 kB
 VOLUME and BASIS-vectors are now :
 -----------------------------------------------------------------------------
  energy-cutoff  :      600.00
  volume of cell :      571.44
      direct lattice vectors                 reciprocal lattice vectors
     4.686558938 -0.000508897 -0.000635125     0.213374899 -0.001005491 -0.008579930
     0.030378003  6.444239132  0.000265655     0.000016832  0.155177284 -0.000133595
     0.760904074  0.016206993 18.921079999     0.000007162 -0.000002212  0.052850820
  length of vectors
     4.686559009  6.444310737 18.936380489     0.213549698  0.155177342  0.052850820

VASP's OUTCAR for polymorph S10, relaxed in r2SCAN+D3(BJ)
  FREE ENERGIE OF THE ION-ELECTRON SYSTEM (eV)
  ---------------------------------------------------
  free  energy   TOTEN  =      -500.34325331 eV
  energy  without entropy=     -500.34325331  energy(sigma->0) =     -500.34325331
 Edisp (eV)   -3.49484
  in kB      -1.54933    -2.15026    -1.46782     0.04257     0.04754     0.06346
  external pressure =       -1.72 kB  Pullay stress =        0.00 kB
 VOLUME and BASIS-vectors are now :
 -----------------------------------------------------------------------------
  energy-cutoff  :      600.00
  volume of cell :      599.72
      direct lattice vectors                 reciprocal lattice vectors
     4.682732091 -0.000096827 -0.004164562     0.213537382 -0.000010134 -0.014802386
     0.000332533  6.439321537  0.000388738    -0.000018974  0.155297371 -0.024945883
     1.378769960  3.194801973 19.887777762     0.000044716 -0.000003038  0.050279527
  length of vectors
     4.682733944  6.439321557 20.189885352     0.214049818  0.157288178  0.050279547

VASP's OUTCAR for polymorph S10, relaxed in r2SCAN+D4
  FREE ENERGIE OF THE ION-ELECTRON SYSTEM (eV)
  ---------------------------------------------------
  free  energy   TOTEN  =      -500.19490194 eV
  energy  without entropy=     -500.19490194  energy(sigma->0) =     -500.19490194
  Edisp (eV):   -3.33797
  in kB      -4.27904    -5.22563    -4.08719     0.01529    -0.00423     0.04342
  external pressure =       -4.53 kB  Pullay stress =        0.00 kB
 VOLUME and BASIS-vectors are now :
 -----------------------------------------------------------------------------
  energy-cutoff  :      600.00
  volume of cell :      601.54
      direct lattice vectors                 reciprocal lattice vectors
     4.686070922 -0.000009211 -0.002883277     0.213389265 -0.000011123 -0.014834444
     0.000453628  6.442837455  0.001694296    -0.000015036  0.155217675 -0.024933090
     1.385243461  3.200576751 19.923934178     0.000030882 -0.000013201  0.050190864
  length of vectors
     4.686071809  6.442837694 20.226857000     0.213904276  0.157207461  0.050190875

VASP's OUTCAR for polymorph S10, relaxed in r2SCAN+rVV10
  FREE ENERGIE OF THE ION-ELECTRON SYSTEM (eV)
  ---------------------------------------------------
  free  energy   TOTEN  =      -486.86099934 eV
  energy  without entropy=     -486.86099934  energy(sigma->0) =     -486.86099934
  in kB      -3.70833    -4.30471    -3.58856     0.07167    -0.06766     0.07130
  external pressure =       -3.87 kB  Pullay stress =        0.00 kB
 VOLUME and BASIS-vectors are now :
 -----------------------------------------------------------------------------
  energy-cutoff  :      600.00
  volume of cell :      595.50
      direct lattice vectors                 reciprocal lattice vectors
     4.675009492  0.000155451 -0.003236160     0.213892766 -0.000000170 -0.015230891
     0.000253676  6.443644989  0.003490348    -0.000022470  0.155205211 -0.025004457
     1.407721903  3.185119931 19.769098613     0.000035018 -0.000027402  0.050585917
  length of vectors
     4.675010615  6.443645940 20.073463326     0.214434361  0.157206491  0.050585937

VASP's OUTCAR for polymorph S7, relaxed in r2SCAN+D3(BJ)
  FREE ENERGIE OF THE ION-ELECTRON SYSTEM (eV)
  ---------------------------------------------------
  free  energy   TOTEN  =      -500.34567521 eV
  energy  without entropy=     -500.34567521  energy(sigma->0) =     -500.34567521
 Edisp (eV)   -3.49730
  in kB      -3.13689    -3.66185    -3.03547     0.02175    -0.00115     0.06553
  external pressure =       -3.28 kB  Pullay stress =        0.00 kB
 VOLUME and BASIS-vectors are now :
 -----------------------------------------------------------------------------
  energy-cutoff  :      600.00
  volume of cell :      597.79
      direct lattice vectors                 reciprocal lattice vectors
     4.683789319 -0.000012654 -0.002387981     0.213495066 -0.000023731 -0.014275341
     0.000733056  6.438059484  0.000260712    -0.000012195  0.155327310 -0.024742114
     1.325871615  3.157847285 19.823841757     0.000025718 -0.000002046  0.050442915
  length of vectors
     4.683789927  6.438059531 20.117520648     0.213971795  0.157285554  0.050442921

VASP's OUTCAR for polymorph S7, relaxed in r2SCAN+D4
  FREE ENERGIE OF THE ION-ELECTRON SYSTEM (eV)
  ---------------------------------------------------
  free  energy   TOTEN  =      -500.19620152 eV
  energy  without entropy=     -500.19620152  energy(sigma->0) =     -500.19620152
  Edisp (eV):   -3.33939
  in kB      -4.80208    -5.34039    -4.67946     0.00127     0.00791    -0.05497
  external pressure =       -4.94 kB  Pullay stress =        0.00 kB
 VOLUME and BASIS-vectors are now :
 -----------------------------------------------------------------------------
  energy-cutoff  :      600.00
  volume of cell :      600.25
      direct lattice vectors                 reciprocal lattice vectors
     4.687216603  0.000169011 -0.001243819     0.213342442 -0.000031651 -0.014285780
     0.000983699  6.441006407  0.000419878    -0.000012146  0.155256851 -0.024674116
     1.331797937  3.159831291 19.881939771     0.000013347 -0.000003281  0.050296531
  length of vectors
     4.687216771  6.441006495 20.175473937     0.213820210  0.157205286  0.050296532

VASP's OUTCAR for polymorph S7, relaxed in r2SCAN+rVV10
  FREE ENERGIE OF THE ION-ELECTRON SYSTEM (eV)
  ---------------------------------------------------
  free  energy   TOTEN  =      -486.86186348 eV
  energy  without entropy=     -486.86186348  energy(sigma->0) =     -486.86186348
  in kB      -4.12154    -4.38453    -3.95346    -0.02543    -0.00398     0.05824
  external pressure =       -4.15 kB  Pullay stress =        0.00 kB
 VOLUME and BASIS-vectors are now :
 -----------------------------------------------------------------------------
  energy-cutoff  :      600.00
  volume of cell :      594.48
      direct lattice vectors                 reciprocal lattice vectors
     4.678065058  0.000198596  0.002729771     0.213771954 -0.000009616 -0.014326244
     0.000473604  6.440172324  0.002744440     0.000007870  0.155285910 -0.024785189
     1.322670145  3.149737473 19.734376777    -0.000029571 -0.000021594  0.050678425
  length of vectors
     4.678065859  6.440172926 20.027878800     0.214251464  0.157251453  0.050678438

VASP's OUTCAR for polymorph S2, relaxed in r2SCAN+D3(BJ)
  FREE ENERGIE OF THE ION-ELECTRON SYSTEM (eV)
  ---------------------------------------------------
  free  energy   TOTEN  =      -500.40045137 eV
  energy  without entropy=     -500.40045137  energy(sigma->0) =     -500.40045137
 Edisp (eV)   -3.54557
  in kB      -3.86302    -4.36960    -3.52758     0.02101     0.05492    -0.06893
  external pressure =       -3.92 kB  Pullay stress =        0.00 kB
 VOLUME and BASIS-vectors are now :
 -----------------------------------------------------------------------------
  energy-cutoff  :      600.00
  volume of cell :      584.08
      direct lattice vectors                 reciprocal lattice vectors
     4.685244500  0.000006881 -0.002099951     0.213436838  0.000051440  0.001796288
    -0.001555391  6.448681325  0.000143254     0.000011100  0.155069904  0.025272857
    -0.161936791 -3.150619212 19.331729108     0.000023185 -0.000001144  0.051728438
  length of vectors
     4.685244970  6.448681514 19.587454538     0.213444403  0.157115857  0.051728443

VASP's OUTCAR for polymorph S2, relaxed in r2SCAN+D4
  FREE ENERGIE OF THE ION-ELECTRON SYSTEM (eV)
  ---------------------------------------------------
  free  energy   TOTEN  =      -500.24285354 eV
  energy  without entropy=     -500.24285354  energy(sigma->0) =     -500.24285354
  Edisp (eV):   -3.37789
  in kB      -4.09876    -4.68500    -3.64641     0.03178     0.02347    -0.11428
  external pressure =       -4.14 kB  Pullay stress =        0.00 kB
 VOLUME and BASIS-vectors are now :
 -----------------------------------------------------------------------------
  energy-cutoff  :      600.00
  volume of cell :      586.64
      direct lattice vectors                 reciprocal lattice vectors
     4.688255089 -0.000133837 -0.002177400     0.213299809  0.000057879  0.001793801
    -0.001750550  6.451471472 -0.000008763     0.000016126  0.155003437  0.025193140
    -0.162258371 -3.152430312 19.395762214     0.000023945  0.000000077  0.051557867
  length of vectors
     4.688255596  6.451471709 19.650947471     0.213307359  0.157037447  0.051557872

VASP's OUTCAR for polymorph S2, relaxed in r2SCAN+rVV10
  FREE ENERGIE OF THE ION-ELECTRON SYSTEM (eV)
  ---------------------------------------------------
  free  energy   TOTEN  =      -486.93044396 eV
  energy  without entropy=     -486.93044396  energy(sigma->0) =     -486.93044396
  in kB      -4.26646    -4.92488    -4.25419     0.05271    -0.09180    -0.03829
  external pressure =       -4.48 kB  Pullay stress =        0.00 kB
 VOLUME and BASIS-vectors are now :
 -----------------------------------------------------------------------------
  energy-cutoff  :      600.00
  volume of cell :      579.00
      direct lattice vectors                 reciprocal lattice vectors
     4.675759763 -0.000143750  0.005353074     0.213866746  0.000045186  0.001958121
    -0.001362748  6.451332211 -0.000031085    -0.000024378  0.155006861  0.025456256
    -0.175073387 -3.152246367 19.194320765    -0.000059645  0.000000238  0.052098239
  length of vectors
     4.675762830  6.451332355 19.452230142     0.213875714  0.157083254  0.052098273

VASP's OUTCAR for polymorph S5, relaxed in r2SCAN+D3(BJ)
  FREE ENERGIE OF THE ION-ELECTRON SYSTEM (eV)
  ---------------------------------------------------
  free  energy   TOTEN  =      -500.41223904 eV
  energy  without entropy=     -500.41223904  energy(sigma->0) =     -500.41223904
 Edisp (eV)   -3.58255
  in kB      -4.58479    -4.68244    -4.55627    -0.02456     0.00314    -0.17446
  external pressure =       -4.61 kB  Pullay stress =        0.00 kB
 VOLUME and BASIS-vectors are now :
 -----------------------------------------------------------------------------
  energy-cutoff  :      600.00
  volume of cell :      573.66
      direct lattice vectors                 reciprocal lattice vectors
     4.699735430  0.000618287 -0.000547649     0.212778676  0.001073493  0.007568262
    -0.032576944  6.448817460  0.001178522    -0.000017556  0.155062641  0.024407003
    -0.658190756 -2.979257305 18.927352586     0.000006158 -0.000009624  0.052832290
  length of vectors
     4.699735502  6.448899851 19.171694372     0.212915936  0.156971732  0.052832291

VASP's OUTCAR for polymorph S5, relaxed in r2SCAN+D4
  FREE ENERGIE OF THE ION-ELECTRON SYSTEM (eV)
  ---------------------------------------------------
  free  energy   TOTEN  =      -500.25699332 eV
  energy  without entropy=     -500.25699332  energy(sigma->0) =     -500.25699332
  Edisp (eV):   -3.41918
  in kB      -4.60708    -5.09680    -4.06841    -0.04746     0.09562    -0.09462
  external pressure =       -4.59 kB  Pullay stress =        0.00 kB
 VOLUME and BASIS-vectors are now :
 -----------------------------------------------------------------------------
  energy-cutoff  :      600.00
  volume of cell :      575.62
      direct lattice vectors                 reciprocal lattice vectors
     4.704419693 -0.000111164 -0.002601231     0.212570166  0.001077065  0.007364448
    -0.032595129  6.452683811 -0.002880189     0.000017158  0.154985257  0.024407184
    -0.641872275 -2.986393601 18.964006489     0.000029160  0.000023686  0.052736190
  length of vectors
     4.704420413  6.452766778 19.208437960     0.212700425  0.156895318  0.052736204
